# Local structure and the atoms' vibrations: Na15TaVSbO15, polymorph S4

The nominal charges in Na15TaVSbO15 are Na +1, Ta +5, V +5, Sb +5 and O -2.

Local structure and the atoms' vibrations of polymorph S4: near contacts, from the learned potential's harmonic phonons
Polymorph S4's values are those of ordering S29 (Cm, 33 atoms) alone. It stands for 100% of the weight at 300 K, which is its own and that of any other orderings that weren't calculated and are assigned to it. It is periodic, so disorder among the sites isn't included.
| Pair | Contacts in the primitive cell | Mean length (Å) | Static variance (Å²) | Thermal σ² at 20 K (Å²) | At 300 K | Range of lengths (Å) | Range of σ² at 300 K |
| --- | --- | --- | --- | --- | --- | --- | --- |
| Na–O | 73 | 2.373 | 0.0149 | 0.0066 | 0.0152 | 2.202 to 2.805 | 0.0072 to 0.0747 |
| V–O | 4 | 1.718 | 0.0002 | 0.0017 | 0.0018 | 1.695 to 1.725 | 0.0017 to 0.0018 |
| Sb–O | 6 | 2.035 | 0.0007 | 0.0025 | 0.0032 | 1.993 to 2.057 | 0.0026 to 0.0035 |
| Ta–O | 5 | 1.951 | 0.0020 | 0.0020 | 0.0024 | 1.862 to 1.974 | 0.0017 to 0.0026 |

The atoms' vibrations in S4, where β is the reduced partition function ratio for a nominal isotope one unit heavier than the element's mean mass
| Element | Kinetic energy at 300 K (meV) | Mean force constant (N/m) | 1000 ln β per mass unit at 300 K | At 600 K |
| --- | --- | --- | --- | --- |
| O | 52.15 | 190 | 30.43 | 8.27 |
| Na | 42.58 | 71 | 6.12 | 1.57 |
| V | 55.66 | 826 | 12.57 | 3.60 |
| Sb | 43.92 | 528 | 1.62 | 0.42 |
| Ta | 42.82 | 634 | 0.86 | 0.23 |

Limits and warnings
The motion is harmonic, so the peaks are symmetric. These values have no error bar of their own. In a shaken cell the potential's harmonic forces are 1.00 times r²SCAN+rVV10's, and σ² goes as the inverse square root of that ratio when cold and as its inverse when hot.
In S4 60% of the rms force at 600 K isn't harmonic, so its values at that temperature and above are rough.
For Na in S4 45% of the rms force isn't harmonic at 300 K, so that element's motion is rough from there.
No separate long-range electric term is added to the phonons, so the splitting of longitudinal from transverse optical modes is missing at Γ and rough near it.

Wall time and hardware
The phonons, the pair distributions and the neutron spectra together, in the learned potential, for S4 (33 atoms in the cell): 20 s on one H100 and 20 CPU cores, both shared with up to five other calculations.
